# A search for surface states for RbVCl3: KRbTlV3Cl9

Its self-consistent runs, the preliminary ones and those for corrections included. Energies and band edges depend on the cutoff and k-points, and different programs and functionals share no zero. A gap that is reported also takes in k-points off these meshes
| Program | Functional | Cutoff (eV) | Cell | Å³/atom | k-points | Energy (eV) | Band edges on its mesh (eV) | Pressure (GPa) | Largest force (eV/Å) |
| --- | --- | --- | --- | --- | --- | --- | --- | --- | --- |
| Our DFT code | r2scan+rvv10 (spin) | 500 | Rb2V2Cl6 | 25.509 | 17 | −18902.72975 | 5.4817 8.0725 | −0.694 | 0.0322 |
| Our DFT code | r2scan+rvv10 (spin) | 500 | Rb2V2Cl6 | 25.509 | 48 | −18902.72978 | 5.4815 8.0755 | −0.694 | 0.0323 |
| Our DFT code | r2scan+rvv10 (spin) | 500 | Rb2V2Cl6 | 25.509 | 48 | −18902.72978 | 5.4815 8.0755 |  |  |
| Our DFT code | r2scan+rvv10 (spin) | 500 | Rb4Cl12V4 | 54.992 | 4 | −37804.37630 | 0.4057 3.0846 | −0.310 | 0.0080 |
| Our DFT code | r2scan+rvv10 (spin) | 500 | Rb4Cl12V4 | 54.992 | 6 | −37804.37602 | 0.4055 3.0811 | −0.310 | 0.0081 |
| Our DFT code | r2scan+rvv10 (spin) | 500 | Rb2V2Cl6 | 25.509 | 26 | −18902.72969 | 5.4817 8.0782 | −0.694 | 0.0323 |
| Our DFT code | r2scan+rvv10 (spin) | 500 | Rb4Cl12V4 | 55.012 | 5 | −37804.37394 | 0.4094 3.0926 | −0.305 | 0.0111 |
| Our DFT code | r2scan+rvv10 (spin) | 500 | Rb4Cl12V4 | 55.012 | 7 | −37804.37367 | 0.4092 3.0873 | −0.304 | 0.0110 |
| Our DFT code | r2scan+rvv10 (spin) | 500 | Rb2V2Cl6 | 25.509 | 26 | −18902.72970 | 5.4797 8.0782 | −0.694 | 0.0323 |
| Our DFT code | r2scan+rvv10 (spin) | 500 | Cl24Rb8V8 | 54.597 | 4 | −75608.35603 | 0.3844 2.4978 | −0.204 | 0.0098 |
| Our DFT code | r2scan+rvv10 (spin) | 500 | Cl24Rb8V8 | 54.597 | 6 | −75608.35547 | 0.3845 2.4946 | −0.203 | 0.0098 |
| Our DFT code | r2scan+rvv10 (spin) | 500 | Rb2V2Cl6 | 25.509 | 30 | −18902.72977 | 5.4799 8.0783 | −0.694 | 0.0322 |
| Our DFT code | r2scan+rvv10 (spin) | 500 | Cl24V8Rb8 | 54.547 | 4 | −75608.34812 | 0.3894 2.5164 | −0.196 | 0.0129 |
| Our DFT code | r2scan+rvv10 (spin) | 500 | Cl24V8Rb8 | 54.547 | 6 | −75608.34758 | 0.3895 2.5100 | −0.195 | 0.0129 |
| Our DFT code | r2scan+rvv10 (spin) | 500 | Rb2V2Cl6 | 25.509 | 30 | −18902.72978 | 5.4797 8.0782 | −0.694 | 0.0322 |
| Our DFT code | r2scan+rvv10 (spin) | 500 | Rb6Cl18V6 | 45.177 | 5 | −56707.09842 | 1.3618 4.0003 | −0.378 | 0.0283 |
| Our DFT code | r2scan+rvv10 (spin) | 500 | Rb6Cl18V6 | 45.177 | 7 | −56707.09805 | 1.3620 4.0003 | −0.377 | 0.0281 |
| Our DFT code | r2scan+rvv10 (spin) | 500 | Rb2V2Cl6 | 25.509 | 12 | −18902.72965 | 5.4653 8.0805 | −0.694 | 0.0323 |
